# Phonons of GaF3 in DFT: Ca3Cr2Ga2O3F18

Calculated with VASP (r²SCAN+rVV10) and phonopy.

## The displacements

| Run | Atom | Displacement (Å) | Energy above the undisplaced cell (meV) | Restoring force over displacement (eV/Å²) | Electronic steps |
| --- | --- | --- | --- | --- | --- |
| 1 | Ga 1 | 0.0000 −0.0108 0.0169 | 7.67 | 22.981 | 32 |
| 2 | Ga 1 | 0.0176 0.0051 −0.0080 | 7.33 | 22.368 | 43 |
| 3 | Ga 1 | 0.0044 0.0178 0.0080 | 7.17 | 22.158 | 41 |
| 4 | Ga 13 | 0.0000 −0.0108 0.0169 | 7.03 | 22.603 | 21 |
| 5 | Ga 13 | 0.0176 0.0051 −0.0080 | 7.47 | 22.525 | 28 |
| 6 | Ga 13 | 0.0044 0.0178 0.0080 | 7.12 | 22.112 | 7 |
| 7 | F 25 | 0.0000 −0.0108 0.0169 | 3.58 | 3.829 | 7 |
| 8 | F 25 | 0.0176 0.0051 −0.0080 | 4.35 | 5.726 | 37 |
| 9 | F 25 | 0.0044 0.0178 0.0080 | 6.47 | 18.434 | 17 |
| 10 | F 37 | 0.0000 −0.0108 0.0169 | 5.28 | 12.416 | 36 |
| 11 | F 37 | 0.0176 0.0051 −0.0080 | 6.36 | 17.966 | 7 |
| 12 | F 37 | 0.0044 0.0178 0.0080 | 4.05 | 5.883 | 48 |
| 13 | F 49 | 0.0000 −0.0108 0.0169 | 5.33 | 12.404 | 7 |
| 14 | F 49 | 0.0176 0.0051 −0.0080 | 4.12 | 5.919 | 50 |
| 15 | F 49 | 0.0044 0.0178 0.0080 | 4.07 | 5.689 | 29 |
| 16 | F 25 | 0.0000 0.0108 −0.0169 | 3.64 | 3.794 | 56 |
| 17 | F 25 | −0.0176 −0.0051 0.0080 | 3.74 | 5.785 | 22 |
| 18 | F 25 | −0.0044 −0.0178 −0.0080 | 6.46 | 17.986 | 35 |
| 19 | F 37 | 0.0000 0.0108 −0.0169 | 5.59 | 13.002 | 23 |
| 20 | F 37 | −0.0176 −0.0051 0.0080 | 6.54 | 18.412 | 22 |
| 21 | F 37 | −0.0044 −0.0178 −0.0080 | 3.99 | 5.903 | 7 |
| 22 | F 49 | 0.0000 0.0108 −0.0169 | 5.90 | 13.030 | 21 |
| 23 | F 49 | −0.0176 −0.0051 0.0080 | 3.71 | 5.883 | 33 |
| 24 | F 49 | −0.0044 −0.0178 −0.0080 | 4.06 | 5.795 | 18 |
| 25 | Ga 1 | 0.0000 0.0108 −0.0169 | 7.39 | 22.998 | 21 |
| 26 | Ga 1 | −0.0176 −0.0051 0.0080 | 7.29 | 22.371 | 7 |
| 27 | Ga 1 | −0.0044 −0.0178 −0.0080 | 7.15 | 22.172 | 7 |
| 28 | Ga 13 | 0.0000 0.0108 −0.0169 | 7.36 | 22.595 | 57 |
| 29 | Ga 13 | −0.0176 −0.0051 0.0080 | 7.19 | 22.518 | 23 |
| 30 | Ga 13 | −0.0044 −0.0178 −0.0080 | 7.06 | 22.107 | 22 |

## The run that the report quotes

```
DAV:  22    -0.745972115234E+03    0.49974E-04   -0.10744E-06   712   0.125E-02    0.318E-02
DAV:  23    -0.745972066581E+03    0.48653E-04   -0.29078E-06   744   0.245E-02    0.227E-02
DAV:  24    -0.745972021721E+03    0.44860E-04   -0.36772E-06   848   0.264E-02    0.149E-02
DAV:  25    -0.745971941135E+03    0.80585E-04   -0.38606E-06   784   0.186E-02    0.146E-02
DAV:  26    -0.745971930955E+03    0.10180E-04   -0.34797E-06   712   0.100E-02    0.142E-02
DAV:  27    -0.745971945572E+03   -0.14617E-04   -0.13762E-06   712   0.661E-03    0.114E-02
DAV:  28    -0.745971945425E+03    0.14661E-06   -0.19223E-06   712   0.606E-03
   1 F= -.74597195E+03 E0= -.74597195E+03  d E =-.182061E-12
```

```
  FREE ENERGIE OF THE ION-ELECTRON SYSTEM (eV)
  ---------------------------------------------------
  free  energy   TOTEN  =      -745.97194543 eV

  energy  without entropy=     -745.97194543  energy(sigma->0) =     -745.97194543
 POSITION                                       TOTAL-FORCE (eV/Angst)
 -----------------------------------------------------------------------------------
      9.05971      4.20223      3.28975         0.041375     -0.026599     -0.030600
      6.63355      8.40446      3.28975        -0.000418      0.001323      0.000012
      1.78123     -2.80149      7.67608         0.002130      0.007254     -0.000455
     11.48586      8.40446      3.28975         0.001729     -0.001348     -0.001572
      6.63355      2.80149     -1.09658        -0.001665     -0.003186     -0.007287
      4.20739      1.40074      7.67608        -0.004083     -0.002615     -0.002703
      1.78123     -0.00000      3.28975        -0.003684      0.008667      0.013579
      9.05971      7.00371     -1.09658         0.003075     -0.000608      0.001777
      6.63355      5.60297      7.67608        -0.000841      0.002121      0.001929
      4.20739      4.20223      3.28975        -0.003535      0.001646      0.001345
     11.48586      5.60297      7.67608         0.001315     -0.000884     -0.000242
      6.63355     -0.00000      3.28975        -0.006461     -0.011322     -0.003328
      8.81402      1.54259      3.28975         0.058525      0.083028     -0.064763
      6.38786      5.74482      3.28975         0.001647      0.001174      0.000375
      3.96170      4.34408     12.06240         0.005447     -0.000118     -0.001161
      1.53554      2.94334      7.67608         0.012036     -0.002963     -0.008162
      8.81402      9.94705      3.28975         0.004619     -0.000985     -0.001855
      3.96170     -1.25889      7.67608        -0.002896      0.001112     -0.001325
      3.96170      7.14556      7.67608         0.002558      0.001175      0.003497
      8.81402      4.34408     -1.09658         0.013559      0.001514     -0.003230
      6.38786      2.94334      7.67608         0.000433     -0.001874      0.002723
      3.96170      1.54259      3.28975        -0.006035     -0.005291      0.006309
      1.53554      5.74482      3.28975         0.005036     -0.001890      0.000024
      8.81402      7.14556      7.67608         0.001742     -0.002652      0.001494
      8.16909      2.94334      1.09658         0.063671      0.011163      0.025167
      5.74293      7.14556      1.09658        -0.006315      0.001281     -0.002649
      3.31677      5.74482      9.86924        -0.003695      0.004923     -0.002659
     10.59525      7.14556      1.09658        -0.001192     -0.004606      0.000381
      8.16909      5.74482      9.86924        -0.005352      0.000498     -0.001746
      3.31677      0.14185      5.48291        -0.023052      0.002923     -0.003552
      3.31677      8.54631      5.48291        -0.001931     -0.000459      0.002051
      8.16909      0.14185      5.48291         0.000301     -0.007776      0.011228
      5.74293      4.34408      5.48291        -0.007715      0.001991     -0.000636
      3.31677      2.94334      1.09658        -0.007225      0.000973     -0.002755
     10.59525      4.34408      5.48291         0.003249     -0.002172      0.001882
      8.16909      8.54631      5.48291        -0.005772     -0.000415     -0.002289
     10.59525      4.06038      1.09658         0.056369      0.095588     -0.073303
      8.16909      8.26261      1.09658        -0.002797      0.001669     -0.000435
      3.31677     -2.94334      5.48291        -0.006520      0.003013      0.000976
      3.31677      5.46112      5.48291        -0.006362     -0.000844      0.002103
      8.16909      2.65964     -3.28975        -0.003305     -0.000071      0.000709
      5.74293      1.25889      5.48291        -0.014178     -0.003448      0.006924
      3.31677     -0.14185      1.09658        -0.007962     -0.000034      0.003484
     10.59525      1.25889      5.48291         0.005160      0.003261     -0.002367
      8.16909      5.46112      5.48291        -0.005707      0.002943      0.004261
      5.74293      4.06038      1.09658        -0.011274      0.002938     -0.000451
      3.31677      2.65964      9.86924        -0.003691      0.000793     -0.001069
      8.16909     -0.14185      1.09658         0.003742     -0.001101     -0.007468
      0.64493     -1.40074      5.48291         0.039923     -0.028318     -0.030802
      7.92340      5.60297      1.09658         0.001144      0.007248     -0.000189
      5.49724      4.20223      9.86924        -0.001379      0.001313      0.000405
      3.07108      2.80149      5.48291        -0.007429     -0.011628     -0.003229
     10.34956      9.80520      1.09658         0.000314     -0.000943      0.000123
      5.49724     -1.40074      5.48291        -0.004436      0.001374      0.001515
      5.49724      7.00372      5.48291        -0.001896      0.001944      0.002200
      0.64493      1.40074      1.09658         0.002219     -0.000806      0.002088
      7.92340      2.80149      5.48291        -0.004673      0.008386      0.013594
      5.49724      1.40074      1.09658        -0.004864     -0.002764     -0.002335
      3.07108     -0.00000      9.86924        -0.002583     -0.003229     -0.006924
     10.34956      7.00372      5.48291         0.000709     -0.001517     -0.001293
      1.53554     -0.14185      7.67608         0.073772      0.010265      0.030302
      8.81402      6.86187      3.28975         0.004086      0.004990     -0.000804
      3.96170      1.25889     -1.09658         0.001422      0.001327     -0.000891
      3.96170      4.06038      7.67608         0.002026     -0.000267     -0.000495
      8.81402      1.25889     -1.09658         0.010957     -0.002252      0.003646
      6.38786     -0.14185      7.67608         0.000525      0.001132     -0.000967
      3.96170     -1.54259      3.28975         0.000076      0.001939      0.001301
      1.53554      2.65964      3.28975         0.008130     -0.007790      0.013159
      8.81402      4.06038      7.67608         0.005860     -0.000356      0.003849
      6.38786      2.65964      3.28975        -0.014963      0.002945     -0.001572
      3.96170      6.86187      3.28975         0.002480      0.000446      0.000150
      8.81402     -1.54259      3.28975         0.006584     -0.004553      0.002239
      0.00000      0.00000      0.00000        -0.005749      0.004482     -0.003620
      7.27847      1.40074      4.38633         0.053486      0.018674     -0.047289
      4.85232      5.60297      4.38633         0.007978     -0.003600     -0.003378
      2.42616     -1.40074      8.77266         0.007804     -0.024581      0.025937
      9.70463      5.60297      4.38633        -0.022476     -0.015934     -0.004979
      4.85232      0.00000      0.00000         0.006730      0.000960      0.002666
      4.85232      2.80149      8.77266         0.006891      0.001035      0.002935
      0.00000     -2.80149      4.38633        -0.022459     -0.015648     -0.004964
      7.27847      4.20223     -0.00000         0.007980     -0.024744      0.026098
      4.85232     -2.80149      4.38633         0.007842     -0.003722     -0.003527
      2.42616      1.40074      4.38633         0.053844      0.019162     -0.047925
      9.70463      8.40446      0.00000        -0.005582      0.004562     -0.003426
      9.72226      2.80657      2.18520        -0.395676     -0.112333      0.183861
      7.27847      7.00371      2.19316         0.002761     -0.006746      0.002582
      2.42616     -4.20223      6.57949         0.002533     -0.006753      0.002323
      2.42616      4.20223      6.57949         0.001457      0.012825      0.005484
      7.27847      1.40074     -2.19316        -0.003846      0.003365      0.003592
      4.85232      0.00000      6.57949         0.025386      0.001582      0.002329
      2.42616     -1.40074      2.19316         0.006728     -0.006828     -0.012098
      9.70463      5.60297     -2.19316        -0.017483      0.004544     -0.015059
      7.27847      4.20223      6.57949         0.006963     -0.006639     -0.011767
      4.85232      2.80149      2.19316         0.025202      0.001680      0.002079
      2.42616      1.40074     10.96582        -0.003718      0.003431      0.003778
      7.27847     -1.40074      2.19316         0.001341      0.012629      0.005127
 -----------------------------------------------------------------------------------
    total drift:                               -0.001945      0.001354      0.002318
```

## Frequencies at the wave vectors that the supercell holds, in THz

(−0.333, −0.333, 0.000): 2.11 2.15 4.54 4.84 5.10 5.40 5.81 6.15 6.28 7.17 7.60 8.51 8.57 9.04 10.47 11.45 11.58 12.68 12.82 15.52 16.76 16.93 18.34 19.32

(−0.333, −0.083, 0.500): 2.60 3.24 4.23 4.69 4.86 5.36 6.18 6.24 6.61 7.12 7.52 8.16 8.81 9.18 10.29 11.29 11.83 12.52 13.38 15.87 15.97 16.81 18.65 19.22

(−0.333, 0.167, 0.000): 2.80 3.82 3.97 4.55 5.03 5.38 5.62 5.71 6.94 7.52 7.84 8.50 9.00 9.72 10.04 10.18 11.42 12.39 14.12 15.11 15.24 16.55 19.35 19.52

(−0.000, −0.250, 0.500): 3.21 3.51 4.13 4.62 4.67 5.29 6.33 6.37 6.65 7.11 7.61 8.07 9.11 9.20 10.15 11.42 11.46 12.24 13.74 15.62 16.05 16.48 19.04 19.29

(0.333, −0.417, 0.500): 3.40 3.64 3.97 4.45 5.29 5.38 5.49 5.69 7.19 7.27 7.89 8.12 9.13 9.27 10.04 10.38 12.07 12.26 14.25 14.95 16.08 16.12 19.22 19.26

(0.000, 0.500, 0.000): 3.66 3.68 4.16 4.18 5.25 5.26 5.69 5.71 7.33 7.33 8.19 8.20 9.58 9.61 10.03 10.07 11.48 11.50 15.12 15.16 15.25 15.28 19.65 19.66

Further known sources of error: the electrons' incomplete convergence; the phonons' missing dipole–dipole term.
